# A search for the whole electrode reaction for F1-1: SmMgScInF11

Its self-consistent runs, the preliminary ones and those for corrections included. Energies and band edges depend on the cutoff and k-points, and different programs and functionals share no zero
| Program | Functional | Cutoff (eV) | Cell | Å³/atom | k-points | Energy (eV) | Pressure (GPa) | Largest force (eV/Å) |
| --- | --- | --- | --- | --- | --- | --- | --- | --- |
| VASP | r2scan+rvv10 (spin) | 500 | Mg2F4 | 10.788 | 20 | −42.61829 |  | 0.0567 |
| VASP | r2scan+rvv10 | 600 | Mg2F4 | 10.663 | 16 | −42.62235 | −0.072 | 0.0026 |
| VASP | r2scan+rvv10 | 600 | Mg2F4 | 10.663 | 63 | −42.62247 | −0.071 | 0.0030 |
| VASP | r2scan+rvv10 (spin, 4f in the core) | 500 | Sm4F12 | 12.897 | 10 | −224.14720 |  | 0.0607 |
| VASP | r2scan+rvv10 (4f in the core) | 600 | Sm4F12 | 12.685 | 9 | −224.14109 | 0.087 | 0.0051 |
| VASP | r2scan+rvv10 (4f in the core) | 600 | Sm4F12 | 12.685 | 24 | −224.14119 | 0.059 | 0.0050 |
| VASP | r2scan+rvv10 (spin) | 500 | Sc1F6In1 | 15.973 | 10 | −81.02735 |  | 0.0714 |
| VASP | r2scan+rvv10 | 600 | Sc1F6In1 | 13.878 | 6 | −81.07541 | 0.000 | 0.0016 |
| VASP | r2scan+rvv10 | 600 | Sc1F6In1 | 13.975 | 6 | −81.07574 | 0.011 | 0.0020 |
| VASP | r2scan+rvv10 | 600 | Sc1F6In1 | 13.975 | 36 | −81.07621 | −0.031 | 0.0010 |
| VASP | r2scan+rvv10 (spin) | 500 | In4F12 | 11.541 | 10 | −167.97081 |  | 0.0857 |
| VASP | r2scan+rvv10 | 600 | In4F12 | 11.228 | 10 | −167.97014 | −0.034 | 0.0046 |
| VASP | r2scan+rvv10 | 600 | In4F12 | 11.228 | 30 | −167.97254 | −0.008 | 0.0065 |
| VASP | r2scan+rvv10 (spin) | 500 | Sc2F6 | 16.344 | 10 | −78.19712 |  | 0.0043 |
| VASP | r2scan+rvv10 | 600 | Sc2F6 | 14.104 | 6 | −78.24207 | −0.110 | 0.0072 |
| VASP | r2scan+rvv10 | 600 | Sc2F6 | 14.142 | 6 | −78.24328 | −0.002 | 0.0001 |
| VASP | r2scan+rvv10 | 600 | Sc2F6 | 14.142 | 32 | −78.24263 | 0.025 | 0.0001 |
| VASP | r2scan+rvv10 (spin) | 500 | In2F6 | 14.579 | 10 | −83.92895 |  | 0.0014 |
| VASP | r2scan+rvv10 | 600 | In2F6 | 13.988 | 6 | −83.92768 | −0.012 | 0.0068 |
| VASP | r2scan+rvv10 | 600 | In2F6 | 13.988 | 28 | −83.92786 | −0.017 | 0.0053 |
| VASP | r2scan+rvv10 (spin) | 500 | Li1F1 | 8.176 | 20 | −13.27824 |  | 0.0000 |
| VASP | r2scan+rvv10 | 600 | Li1F1 | 7.865 | 16 | −13.28396 | 0.098 | 0.0000 |
| VASP | r2scan+rvv10 | 600 | Li1F1 | 7.865 | 56 | −13.28395 | −0.220 | 0.0000 |
| VASP | r2scan+rvv10 (spin) | 500 | Sc6In2 | 23.110 | 9 | −128.92738 |  | 0.1670 |
| VASP | r2scan+rvv10 (spin) | 600 | Sc6In2 | 22.916 | 12 | −129.01336 | 0.001 | 0.0046 |
| VASP | r2scan+rvv10 | 500 | Sc6In2 | 22.916 | 20 | −128.56639 |  | 0.0489 |
| VASP | r2scan+rvv10 (spin) | 500 | Sc6In2 | 22.916 | 20 | −128.96942 |  | 0.0067 |
| VASP | r2scan+rvv10 (spin) | 500 | Sc6In2 | 22.916 | 20 | −128.79042 |  | 0.0252 |
| VASP | r2scan+rvv10 (spin) | 500 | Sc6In2 | 22.916 | 36 | −128.56634 |  | 0.0492 |
| VASP | r2scan+rvv10 (spin) | 500 | Sc6In2 | 22.916 | 36 | −128.96931 |  | 0.0062 |
| VASP | r2scan+rvv10 (spin) | 500 | Sc12In4 | 22.916 | 12 | −257.70324 |  | 0.0721 |
| VASP | r2scan+rvv10 (spin) | 600 | Sc6In2 | 22.916 | 40 | −129.03576 | −0.028 | 0.0070 |
| VASP | r2scan+rvv10 (spin, 4f in the core) | 500 | Sm3Mg3In3 | 25.814 | 9 | −172.01017 |  | 0.0246 |
| VASP | r2scan+rvv10 (4f in the core) | 600 | Sm3Mg3In3 | 26.112 | 9 | −172.05861 | 0.033 | 0.0037 |
| VASP | r2scan+rvv10 (spin, 4f in the core) | 500 | Sm3Mg3In3 | 26.112 | 20 | −172.07781 |  | 0.0103 |
| VASP | r2scan+rvv10 (4f in the core) | 500 | Sm3Mg3In3 | 26.112 | 20 | −172.07781 |  | 0.0104 |
| VASP | r2scan+rvv10 (4f in the core) | 600 | Sm3Mg3In3 | 26.112 | 30 | −172.07930 | 0.034 | 0.0127 |
